# The study of a defect in HSE06 for F2-1: K2Na5Li19Cu4Ag2Cl32

Its self-consistent runs, the preliminary ones and those for corrections included. Energies and band edges depend on the cutoff and k-points, and different programs and functionals share no zero. A gap that is reported also takes in k-points off these meshes
| Program | Functional | Cutoff (eV) | Cell | Å³/atom | k-points | Energy (eV) | Band edges on its mesh (eV) | Pressure (GPa) | Largest force (eV/Å) |
| --- | --- | --- | --- | --- | --- | --- | --- | --- | --- |
| Our DFT code | r2scan+rvv10 | 500 | K2Na5Li19Ag2Cu4Cl32 | 18.654 | 7 | −90911.24999 | 4.9479 7.3602 | 0.040 | 0.0340 |
| Our DFT code | r2scan+rvv10 | 500 | K2Na5Li19Ag2Cu4Cl32 | 18.683 | 7 | −90911.25338 | 4.9310 7.3324 | −0.005 | 0.0079 |
| Our DFT code | r2scan+rvv10 | 500 | K2Na5Li19Ag2Cu4Cl32 | 18.683 | 23 | −90911.25343 | 4.9315 7.3325 | −0.005 | 0.0079 |
| Our DFT code | r2scan (the frozen core as stored) | 500 | K2Na5Li19Ag2Cu4Cl32 | 18.683 | 7 | −90944.55613 | 4.9469 7.3850 | 0.730 | 0.0164 |
| Our DFT code | r2scan (the frozen core as stored) | 500 | K2Na5Li19Ag2Cu4Cl32 | 18.683 | 23 | −90944.55618 | 4.9473 7.3850 | 0.730 | 0.0164 |
| Our DFT code | r2scan (the frozen core as stored) | 500 | K2Na5Li19Ag2Cu4Cl32 | 18.683 | 23 | −90944.55618 | 4.9473 7.3850 |  |  |
| Our DFT code | hse06 (the frozen core as stored) | 500 | K2Na5Li19Ag2Cu4Cl32 | 18.683 | 3 | −90753.61086 | 3.8060 7.5955 |  |  |
| Our DFT code | r2scan (the frozen core as stored) | 500 | K2Na5Li19Ag2Cu4Cl32 | 18.683 | 10 | −90944.55620 | 4.9475 7.3850 | 0.730 | 0.0164 |
| VASP | r2scan | 330 | K2Na5Li19Ag2Cu4Cl32 | 18.683 | 10 | −466.49742 |  | 0.715 | 0.0679 |
| VASP | r2scan+rvv10 | 330 | K2Na5Li19Ag2Cu4Cl32 | 18.683 | 10 | −456.01707 |  | −0.008 | 0.0621 |
| Our DFT code | r2scan | 500 | K2Na5Li19Ag2Cu4Cl32 | 18.683 | 7 | −90944.57577 | 4.9497 7.3912 | 0.748 | 0.0158 |
| Our DFT code | r2scan | 500 | K2Na5Li19Ag2Cu4Cl32 | 18.683 | 23 | −90944.57582 | 4.9502 7.3912 | 0.748 | 0.0158 |
| Our DFT code | r2scan | 500 | K2Na5Li19Ag2Cu4Cl32 | 18.683 | 7 | −90944.57577 | 4.9497 7.3912 |  |  |
| Our DFT code | r2scan | 500 | K2Na5Li19Ag2Cu4Cl32 | 18.683 | 10 | −90944.57583 | 4.9502 7.3912 |  |  |

Its other runs
| Program | Run | Functional | Cutoff or basis | Atoms | k-mesh | Charge | Energy (eV) | Levels round the gap (eV) |
| --- | --- | --- | --- | --- | --- | --- | --- | --- |
| VASP | supercell | pbesol | 300 eV | 64 | one point |  | −232.63575 | 2.440 2.736 4.993 5.932 |
| VASP | supercell | pbesol | 300 eV | 63 | one point | +1 | −231.22561 | 2.310 2.467 4.647 5.432 |
| VASP | supercell | pbesol | 300 eV | 63 | one point | +1 | −231.47312 | 2.266 2.384 4.742 5.686 |
| VASP | supercell | pbesol | 300 eV | 63 | one point | +1 | −231.02281 | 2.303 2.583 4.904 5.767 |
| VASP | supercell | pbesol | 300 eV | 63 | one point | -1 | −225.41742 | 2.183 2.220 4.444 5.228 |
| VASP | supercell | pbesol | 300 eV | 63 | one point | -1 | −225.14590 | 2.191 2.363 4.945 5.353 |
| VASP | supercell | pbesol | 300 eV | 63 | one point | -3 | −217.69992 | 2.340 2.708 5.028 5.292 |
| VASP | supercell | pbesol | 300 eV | 63 | one point | -3 | −217.55315 | 2.418 2.834 5.196 5.330 |
| VASP | supercell | pbesol | 300 eV | 63 | one point | +1 | −230.27478 | 2.002 2.248 2.872 5.098 |
| VASP | supercell | pbesol | 300 eV | 63 | one point | -1 | −225.44005 | 2.191 2.328 4.449 4.953 |
| VASP | supercell | pbesol | 300 eV | 63 | one point | -2 | −221.26731 | 2.381 3.886 5.189 5.494; 2.145 2.423 4.178 5.238 |
| VASP | supercell | pbesol | 300 eV | 63 | one point | -2 | −221.26510 | 2.386 3.896 5.188 5.496; 2.147 2.428 4.187 5.236 |
| VASP | supercell | pbesol | 300 eV | 63 | one point |  | −227.62551 | 2.256 3.227 5.202 5.476; 2.212 2.265 3.496 5.282 |
| VASP | supercell | pbesol | 300 eV | 63 | one point |  | −227.41200 | 1.619 1.725 4.418 5.196; 1.711 1.842 1.928 4.482 |
| VASP | supercell | pbesol | 300 eV | 63 | one point |  | −227.62723 | 2.256 3.234 5.203 5.486; 2.196 2.265 3.501 5.284 |
| VASP | supercell | r2scan+rvv10 | 330 eV | 64 | one point |  | −456.04575 | 2.323 2.712 5.370 6.202 |
| VASP | supercell | r2scan+rvv10 | 330 eV | 63 | one point | +1 | −450.30491 | 2.181 2.217 4.960 5.807 |
| VASP | supercell | r2scan+rvv10 | 330 eV | 63 | one point | -1 | −444.58439 | 2.068 2.157 4.664 5.537 |
| VASP | supercell | r2scan+rvv10 | 330 eV | 63 | one point | -2 | −440.37048 | 2.344 3.848 5.460 5.721; 2.057 2.375 4.388 5.540 |
| VASP | supercell | r2scan+rvv10 | 330 eV | 63 | one point |  | −446.38029 | 2.161 3.104 5.328 5.679; 2.131 2.174 3.605 5.463 |
